# A search for the first reaction for S4: Sr2HSN

Its self-consistent runs, the preliminary ones and those for corrections included. Energies and band edges depend on the cutoff and k-points, and different programs and functionals share no zero
| Program | Functional | Cutoff (eV) | Cell | Å³/atom | k-points | Energy (eV) | Pressure (GPa) | Largest force (eV/Å) |
| --- | --- | --- | --- | --- | --- | --- | --- | --- |
| VASP | r2scan+rvv10 (spin) | 500 | Sr1S1 | 27.654 | 10 | −32.35465 |  | 0.0000 |
| VASP | r2scan+rvv10 | 600 | Sr1S1 | 27.255 | 8 | −32.35205 | −0.009 | 0.0000 |
| VASP | r2scan+rvv10 | 600 | Sr1S1 | 27.255 | 20 | −32.35775 | −0.011 | 0.0000 |
| VASP | r2scan+rvv10 (spin) | 500 | Sr4H4N4 | 13.893 | 12 | −138.14850 |  | 0.1686 |
| VASP | r2scan+rvv10 | 600 | Sr4H4N4 | 13.649 | 10 | −138.18239 | −0.018 | 0.0148 |
| VASP | r2scan+rvv10 | 600 | Sr4H4N4 | 13.649 | 30 | −138.19137 | −0.021 | 0.0123 |
| VASP | r2scan+rvv10 (spin) | 500 | Sr2N4 | 15.382 | 20 | −79.20417 |  | 0.1830 |
| VASP | r2scan+rvv10 | 600 | Sr2N4 | 15.012 | 30 | −79.19441 | −0.028 | 0.0132 |
| VASP | r2scan+rvv10 | 600 | Sr2N4 | 15.012 | 141 | −79.20358 | −0.113 | 0.0501 |
| VASP | r2scan+rvv10 (spin) | 500 | Sr1O1 | 17.213 | 10 | −31.40362 |  | 0.0000 |
| VASP | r2scan+rvv10 | 600 | Sr1O1 | 16.991 | 10 | −31.40399 | 0.029 | 0.0000 |
| VASP | r2scan+rvv10 | 600 | Sr1O1 | 16.991 | 29 | −31.40436 | 0.030 | 0.0000 |
| VASP | r2scan+rvv10 (spin) | 500 | Sr2H8N4 | 11.722 | 8 | −111.57019 |  | 0.1142 |
| VASP | r2scan+rvv10 | 600 | Sr2H8N4 | 11.521 | 5 | −111.62005 | 0.017 | 0.0044 |
| VASP | r2scan+rvv10 | 600 | Sr2H8N4 | 11.521 | 20 | −111.62368 | −0.123 | 0.0063 |
